# A search for the first reaction for S1: Mg5Sb4S2O9

Its self-consistent runs, the preliminary ones and those for corrections included. Energies and band edges depend on the cutoff and k-points, and different programs and functionals share no zero
| Program | Functional | Cutoff (eV) | Cell | Å³/atom | k-points | Energy (eV) | Pressure (GPa) | Largest force (eV/Å) |
| --- | --- | --- | --- | --- | --- | --- | --- | --- |
| VASP | r2scan+rvv10 (spin) | 500 | Mg1O1 | 9.263 | 16 | −15.89598 |  | 0.0000 |
| VASP | r2scan+rvv10 | 600 | Mg1O1 | 9.173 | 16 | −15.89379 | 0.041 | 0.0000 |
| VASP | r2scan+rvv10 | 600 | Mg1O1 | 9.173 | 47 | −15.89402 | 0.042 | 0.0000 |
| VASP | r2scan+rvv10 (spin) | 500 | Sb8S12 | 25.811 | 8 | −302.90917 |  | 0.1090 |
| VASP | r2scan+rvv10 | 600 | Sb8S12 | 24.870 | 4 | −302.88710 | −0.017 | 0.0060 |
| VASP | r2scan+rvv10 | 600 | Sb8S12 | 24.870 | 15 | −302.95019 | 0.027 | 0.0529 |
| VASP | r2scan+rvv10 (spin) | 500 | Mg4Sb8O16 | 15.413 | 6 | −365.61494 |  | 0.0663 |
| VASP | r2scan+rvv10 | 600 | Mg4Sb8O16 | 15.085 | 5 | −365.66373 | −0.012 | 0.0119 |
| VASP | r2scan+rvv10 | 600 | Mg4Sb8O16 | 15.085 | 12 | −365.66683 | −0.024 | 0.0087 |
| VASP | r2scan+rvv10 | 600 | C1O2 | 650.000 | 1 | −25.19197 | −0.000 | 0.0070 |
| VASP | r2scan+rvv10 | 600 | C1O2 | 650.000 | 1 | −25.19197 | −0.000 | 0.0072 |
| VASP | r2scan+rvv10 (spin) | 500 | C4O8 | 17.268 | 4 | −101.83379 |  | 0.3835 |
| VASP | r2scan+rvv10 | 600 | C4O8 | 13.412 | 4 | −102.13508 | −0.073 | 0.0234 |
| VASP | r2scan+rvv10 | 600 | C4O8 | 13.446 | 4 | −102.13466 | −0.009 | 0.0005 |
| VASP | r2scan+rvv10 | 600 | C4O8 | 13.446 | 15 | −102.13500 | −0.185 | 0.0004 |
| VASP | r2scan+rvv10 (spin) | 500 | C4O8 | 14.733 | 6 | −102.00402 |  | 0.3249 |
| VASP | r2scan+rvv10 | 600 | C4O8 | 13.441 | 4 | −102.13432 | −0.039 | 0.0099 |
| VASP | r2scan+rvv10 | 600 | C4O8 | 13.441 | 15 | −102.13514 | −0.208 | 0.0097 |
| VASP | r2scan+rvv10 (spin) | 500 | C2O4 | 14.759 | 18 | −50.96311 |  | 0.3321 |
| VASP | r2scan+rvv10 | 600 | C2O4 | 13.429 | 15 | −51.01568 | −0.078 | 0.0307 |
| VASP | r2scan+rvv10 | 600 | C2O4 | 13.429 | 60 | −51.01582 | −0.232 | 0.0301 |
| VASP | r2scan+rvv10 (spin) | 500 | Mg2C2O6 | 9.282 | 13 | −84.98959 |  | 0.1759 |
| VASP | r2scan+rvv10 | 600 | Mg2C2O6 | 9.118 | 10 | −85.02294 | 0.045 | 0.0009 |
| VASP | r2scan+rvv10 | 600 | Mg2C2O6 | 9.118 | 32 | −85.02318 | 0.035 | 0.0012 |
